# Phonons of S15 in DFT: YbVPSe2NO13

Calculated with VASP (r²SCAN+rVV10) and phonopy.

## The displacements

| Run | Atom | Displacement (Å) | Energy above the undisplaced cell (meV) | Restoring force over displacement (eV/Å²) | Electronic steps |
| --- | --- | --- | --- | --- | --- |
| 1 | N 1 | −0.0074 0.0186 0.0000 | 9.58 | 47.015 | 5 |
| 2 | N 1 | −0.0047 −0.0006 −0.0194 | 9.71 | 48.619 | 5 |
| 3 | N 1 | −0.0152 −0.0130 0.0000 | 16.12 | 79.807 | 5 |
| 4 | O 3 | −0.0074 0.0186 0.0000 | 2.83 | 14.288 | 5 |
| 5 | O 3 | −0.0047 −0.0006 −0.0194 | 5.19 | 26.052 | 5 |
| 6 | O 3 | −0.0152 −0.0130 0.0000 | 5.77 | 28.727 | 5 |
| 7 | O 5 | −0.0074 0.0186 0.0000 | 2.31 | 11.919 | 5 |
| 8 | O 5 | −0.0047 −0.0006 −0.0194 | 10.33 | 52.661 | 5 |
| 9 | O 5 | −0.0152 −0.0130 0.0000 | 1.58 | 7.944 | 5 |
| 10 | O 7 | −0.0074 0.0186 0.0000 | 5.45 | 27.427 | 5 |
| 11 | O 7 | −0.0047 −0.0006 −0.0194 | 2.36 | 12.301 | 5 |
| 12 | O 7 | −0.0152 −0.0130 0.0000 | 2.61 | 13.302 | 5 |
| 13 | O 9 | −0.0074 0.0186 0.0000 | 1.62 | 8.270 | 5 |
| 14 | O 9 | −0.0047 −0.0006 −0.0194 | 5.13 | 25.705 | 5 |
| 15 | O 9 | −0.0152 −0.0130 0.0000 | 2.32 | 11.433 | 5 |
| 16 | O 11 | −0.0074 0.0186 0.0000 | 9.15 | 46.828 | 5 |
| 17 | O 11 | −0.0047 −0.0006 −0.0194 | 0.96 | 4.993 | 5 |
| 18 | O 11 | −0.0152 −0.0130 0.0000 | 4.46 | 22.924 | 5 |
| 19 | O 13 | −0.0074 0.0186 0.0000 | 5.37 | 26.719 | 5 |
| 20 | O 13 | −0.0047 −0.0006 −0.0194 | 5.29 | 27.271 | 5 |
| 21 | O 13 | −0.0152 −0.0130 0.0000 | 3.53 | 17.537 | 5 |
| 22 | O 15 | −0.0074 0.0186 0.0000 | 5.99 | 30.124 | 5 |
| 23 | O 15 | −0.0047 −0.0006 −0.0194 | 1.95 | 9.546 | 5 |
| 24 | O 15 | −0.0152 −0.0130 0.0000 | 2.42 | 11.565 | 5 |
| 25 | O 17 | −0.0074 0.0186 0.0000 | 1.64 | 8.038 | 5 |
| 26 | O 17 | −0.0047 −0.0006 −0.0194 | 4.46 | 22.689 | 5 |
| 27 | O 17 | −0.0152 −0.0130 0.0000 | 8.20 | 40.457 | 5 |
| 28 | O 19 | −0.0074 0.0186 0.0000 | 2.83 | 14.842 | 5 |
| 29 | O 19 | −0.0047 −0.0006 −0.0194 | 2.32 | 10.747 | 5 |
| 30 | O 19 | −0.0152 −0.0130 0.0000 | 12.87 | 65.504 | 5 |
| 31 | O 21 | −0.0074 0.0186 0.0000 | 1.64 | 8.407 | 5 |
| 32 | O 21 | −0.0047 −0.0006 −0.0194 | 2.65 | 12.934 | 5 |
| 33 | O 21 | −0.0152 −0.0130 0.0000 | 4.23 | 21.418 | 5 |
| 34 | O 23 | −0.0074 0.0186 0.0000 | 2.74 | 13.189 | 5 |
| 35 | O 23 | −0.0047 −0.0006 −0.0194 | 2.22 | 10.810 | 5 |
| 36 | O 23 | −0.0152 −0.0130 0.0000 | 2.58 | 12.845 | 5 |
| 37 | O 25 | −0.0074 0.0186 0.0000 | 5.11 | 25.213 | 5 |
| 38 | O 25 | −0.0047 −0.0006 −0.0194 | 2.85 | 14.073 | 5 |
| 39 | O 25 | −0.0152 −0.0130 0.0000 | 3.33 | 16.731 | 5 |
| 40 | O 27 | −0.0074 0.0186 0.0000 | 2.04 | 9.873 | 5 |
| 41 | O 27 | −0.0047 −0.0006 −0.0194 | 4.65 | 22.936 | 5 |
| 42 | O 27 | −0.0152 −0.0130 0.0000 | 3.91 | 19.453 | 5 |
| 43 | P 29 | −0.0074 0.0186 0.0000 | 10.78 | 54.093 | 5 |
| 44 | P 29 | −0.0047 −0.0006 −0.0194 | 13.03 | 64.199 | 5 |
| 45 | P 29 | −0.0152 −0.0130 0.0000 | 10.76 | 54.456 | 5 |
| 46 | V 31 | −0.0074 0.0186 0.0000 | 11.06 | 54.360 | 5 |
| 47 | V 31 | −0.0047 −0.0006 −0.0194 | 4.82 | 23.413 | 5 |
| 48 | V 31 | −0.0152 −0.0130 0.0000 | 8.38 | 41.761 | 5 |
| 49 | Se 33 | −0.0074 0.0186 0.0000 | 7.18 | 35.591 | 5 |
| 50 | Se 33 | −0.0047 −0.0006 −0.0194 | 6.02 | 29.974 | 5 |
| 51 | Se 33 | −0.0152 −0.0130 0.0000 | 5.87 | 29.021 | 5 |
| 52 | Se 35 | −0.0074 0.0186 0.0000 | 5.55 | 27.624 | 5 |
| 53 | Se 35 | −0.0047 −0.0006 −0.0194 | 8.04 | 40.399 | 5 |
| 54 | Se 35 | −0.0152 −0.0130 0.0000 | 6.79 | 34.137 | 5 |
| 55 | Yb 37 | −0.0074 0.0186 0.0000 | 1.36 | 7.612 | 5 |
| 56 | Yb 37 | −0.0047 −0.0006 −0.0194 | 2.31 | 11.671 | 5 |
| 57 | Yb 37 | −0.0152 −0.0130 0.0000 | 1.93 | 9.958 | 40 |
| 58 | N 1 | 0.0074 −0.0186 0.0000 | 9.58 | 48.771 | 5 |
| 59 | N 1 | 0.0047 0.0006 0.0194 | 9.79 | 48.883 | 5 |
| 60 | N 1 | 0.0152 0.0130 0.0000 | 17.01 | 86.039 | 5 |
| 61 | O 3 | 0.0074 −0.0186 0.0000 | 2.91 | 14.386 | 5 |
| 62 | O 3 | 0.0047 0.0006 0.0194 | 5.56 | 27.716 | 5 |
| 63 | O 3 | 0.0152 0.0130 0.0000 | 6.09 | 30.642 | 5 |
| 64 | O 5 | 0.0074 −0.0186 0.0000 | 2.38 | 11.541 | 5 |
| 65 | O 5 | 0.0047 0.0006 0.0194 | 9.59 | 47.029 | 5 |
| 66 | O 5 | 0.0152 0.0130 0.0000 | 1.63 | 8.121 | 5 |
| 67 | O 7 | 0.0074 −0.0186 0.0000 | 5.10 | 25.328 | 5 |
| 68 | O 7 | 0.0047 0.0006 0.0194 | 2.55 | 12.274 | 5 |
| 69 | O 7 | 0.0152 0.0130 0.0000 | 2.78 | 13.615 | 5 |
| 70 | O 9 | 0.0074 −0.0186 0.0000 | 1.72 | 8.412 | 5 |
| 71 | O 9 | 0.0047 0.0006 0.0194 | 4.85 | 24.160 | 5 |
| 72 | O 9 | 0.0152 0.0130 0.0000 | 2.26 | 11.419 | 5 |
| 73 | O 11 | 0.0074 −0.0186 0.0000 | 8.73 | 42.661 | 5 |
| 74 | O 11 | 0.0047 0.0006 0.0194 | 0.99 | 4.798 | 5 |
| 75 | O 11 | 0.0152 0.0130 0.0000 | 4.87 | 23.715 | 5 |
| 76 | O 13 | 0.0074 −0.0186 0.0000 | 4.94 | 24.842 | 5 |
| 77 | O 13 | 0.0047 0.0006 0.0194 | 5.24 | 25.423 | 5 |
| 78 | O 13 | 0.0152 0.0130 0.0000 | 3.54 | 17.829 | 5 |
| 79 | O 15 | 0.0074 −0.0186 0.0000 | 5.63 | 27.989 | 5 |
| 80 | O 15 | 0.0047 0.0006 0.0194 | 1.85 | 9.444 | 5 |
| 81 | O 15 | 0.0152 0.0130 0.0000 | 2.24 | 11.814 | 5 |
| 82 | O 17 | 0.0074 −0.0186 0.0000 | 1.57 | 8.112 | 5 |
| 83 | O 17 | 0.0047 0.0006 0.0194 | 4.44 | 21.793 | 5 |
| 84 | O 17 | 0.0152 0.0130 0.0000 | 8.82 | 44.774 | 5 |
| 85 | O 19 | 0.0074 −0.0186 0.0000 | 3.10 | 14.813 | 5 |
| 86 | O 19 | 0.0047 0.0006 0.0194 | 1.96 | 10.709 | 5 |
| 87 | O 19 | 0.0152 0.0130 0.0000 | 11.44 | 56.242 | 5 |
| 88 | O 21 | 0.0074 −0.0186 0.0000 | 1.71 | 8.375 | 5 |
| 89 | O 21 | 0.0047 0.0006 0.0194 | 2.59 | 13.224 | 5 |
| 90 | O 21 | 0.0152 0.0130 0.0000 | 4.02 | 19.841 | 5 |
| 91 | O 23 | 0.0074 −0.0186 0.0000 | 2.67 | 13.849 | 5 |
| 92 | O 23 | 0.0047 0.0006 0.0194 | 2.12 | 10.921 | 5 |
| 93 | O 23 | 0.0152 0.0130 0.0000 | 2.49 | 12.490 | 5 |
| 94 | O 25 | 0.0074 −0.0186 0.0000 | 5.22 | 26.496 | 5 |
| 95 | O 25 | 0.0047 0.0006 0.0194 | 2.81 | 14.211 | 5 |
| 96 | O 25 | 0.0152 0.0130 0.0000 | 3.31 | 16.459 | 5 |
| 97 | O 27 | 0.0074 −0.0186 0.0000 | 1.99 | 10.295 | 5 |
| 98 | O 27 | 0.0047 0.0006 0.0194 | 4.75 | 24.072 | 5 |
| 99 | O 27 | 0.0152 0.0130 0.0000 | 4.10 | 20.643 | 5 |
| 100 | P 29 | 0.0074 −0.0186 0.0000 | 10.91 | 54.377 | 5 |
| 101 | P 29 | 0.0047 0.0006 0.0194 | 13.84 | 70.209 | 5 |
| 102 | P 29 | 0.0152 0.0130 0.0000 | 10.06 | 49.736 | 5 |
| 103 | V 31 | 0.0074 −0.0186 0.0000 | 11.56 | 58.728 | 5 |
| 104 | V 31 | 0.0047 0.0006 0.0194 | 4.69 | 24.272 | 5 |
| 105 | V 31 | 0.0152 0.0130 0.0000 | 8.24 | 41.424 | 5 |
| 106 | Se 33 | 0.0074 −0.0186 0.0000 | 7.36 | 37.110 | 5 |
| 107 | Se 33 | 0.0047 0.0006 0.0194 | 6.11 | 30.629 | 5 |
| 108 | Se 33 | 0.0152 0.0130 0.0000 | 6.04 | 30.552 | 5 |
| 109 | Se 35 | 0.0074 −0.0186 0.0000 | 5.71 | 28.664 | 5 |
| 110 | Se 35 | 0.0047 0.0006 0.0194 | 8.18 | 40.703 | 5 |
| 111 | Se 35 | 0.0152 0.0130 0.0000 | 6.55 | 32.559 | 5 |
| 112 | Yb 37 | 0.0074 −0.0186 0.0000 | 1.65 | 7.498 | 5 |
| 113 | Yb 37 | 0.0047 0.0006 0.0194 | 2.36 | 11.812 | 5 |
| 114 | Yb 37 | 0.0152 0.0130 0.0000 | 2.07 | 9.940 | 40 |

## The run that the report quotes

```
       N       E                     dE             d eps       ncg     rms          rms(c)
DAV:   1    -0.407992543951E+03   -0.40799E+03   -0.29602E-05  6612   0.320E-02    0.596E-03
DAV:   2    -0.407992544263E+03   -0.31197E-06   -0.35792E-06  4656   0.224E-02    0.535E-03
DAV:   3    -0.407992544397E+03   -0.13441E-06   -0.17116E-06  4320   0.148E-02    0.447E-03
DAV:   4    -0.407992544367E+03    0.30388E-07   -0.89990E-07  4240   0.155E-02    0.487E-03
DAV:   5    -0.407992544452E+03   -0.85362E-07   -0.95754E-07  4184   0.976E-03
   1 F= -.40799254E+03 E0= -.40799254E+03  d E =-.218325E-17  mag=     2.0000
```

```
  FREE ENERGIE OF THE ION-ELECTRON SYSTEM (eV)
  ---------------------------------------------------
  free  energy   TOTEN  =      -407.99254445 eV

  energy  without entropy=     -407.99254445  energy(sigma->0) =     -407.99254445
 POSITION                                       TOTAL-FORCE (eV/Angst)
 -----------------------------------------------------------------------------------
     -5.01217      2.26129     -2.46464         0.017069      0.006266     -0.002326
     -7.52808     -4.28000     -2.46464        -0.010447     -0.012707     -0.002343
     -6.13514      2.27899     -3.04487        -0.007570     -0.007478     -0.004683
     -8.65105     -4.26230     -3.04487         0.002838      0.001422     -0.000544
     -3.74844      5.94361     -3.07625        -0.004509      0.004596      0.004449
     -6.26435     -0.59768     -3.07625         0.083125      0.161049      0.821596
     -4.58388     -3.56568     -0.70355         0.000030     -0.005785     -0.019218
     -2.06797      2.97561     -0.70355        -0.002079     -0.004263     -0.005698
     -8.51094      0.72939     -3.72186         0.002785     -0.013959      0.047248
     -3.39364      0.72939     -3.72186        -0.006672     -0.003677      0.012193
     -6.27586      3.07737     -6.41286        -0.009804      0.001113     -0.003004
     -8.79177     -3.46392     -6.41286        -0.013757     -0.009930     -0.005928
     -7.35030     -5.17804     -1.58067         0.008382      0.000536     -0.010125
     -4.83438      1.36325     -1.58067        -0.001355     -0.010344     -0.010551
     -5.18811     -1.71974     -5.07238        -0.062438      0.062998      0.125223
    -10.30541     -1.71974     -5.07238        -0.010852      0.006772      0.003779
     -5.13867      4.82374     -4.82119         0.005897     -0.000865      0.001751
     -7.65458     -1.71755     -4.82119         0.175365      0.096930      0.092834
     -6.66048     -3.47243     -2.74393         0.007766      0.013800      0.011394
     -4.14457      3.06886     -2.74393        -0.009599      0.001613      0.011473
     -3.25406     -1.21468     -0.88709        -0.007551     -0.003914     -0.012611
     -8.37136     -1.21468     -0.88709         0.000723      0.007790     -0.012825
     -3.30815      5.33786     -0.55040         0.007611     -0.003062      0.001065
     -5.82406     -1.20342     -0.55040         0.013077     -0.002391     -0.034580
     -6.43948      0.43330     -5.37038        -0.007506     -0.129486      0.186737
     -8.95539     -6.10799     -5.37038        -0.003074      0.002327      0.003173
     -8.89731      0.39777     -6.29919        -0.014569     -0.006242     -0.023361
     -3.78001      0.39777     -6.29919         0.005555      0.000753      0.000721
     -6.36565     -0.91639     -4.51860        -0.260305     -0.194012     -1.376612
     -3.85439      5.62433     -4.53804         0.009421     -0.008434     -0.011341
     -3.70854     -1.90337     -6.24483        -0.024793      0.003543      0.025262
     -8.82583     -1.90337     -6.24483         0.076659      0.020175      0.091459
     -4.65283     -2.10722     -1.49810         0.015148     -0.000917      0.058036
     -9.77013     -2.10722     -1.49810        -0.003790      0.001517      0.001069
     -8.04182      1.34933     -5.19646         0.080566     -0.031648     -0.028037
     -2.92453      1.34933     -5.19646         0.003476      0.001781     -0.017946
     -7.37431      0.78885     -1.70359        -0.049926      0.052436      0.076457
     -2.25702      0.78885     -1.70359        -0.004895      0.001697      0.005811
 -----------------------------------------------------------------------------------
    total drift:                               -0.004821      0.001321      0.007706
```

## Frequencies at the wave vectors that the supercell holds, in THz

(0.500, 0.500, 0.000): 1.32 2.03 2.30 2.79 2.99 3.45 3.74 3.81 4.19 4.35 4.67 4.83 5.15 5.55 5.66 6.20 6.52 6.97 7.06 7.30 7.61 7.88 8.15 8.65 9.04 9.11 9.80 10.02 10.23 10.47 11.16 11.45 12.12 13.24 13.81 14.33 14.57 15.66 16.49 17.99 19.33 19.79 21.00 21.73 22.27 23.06 23.93 24.49 25.59 26.88 30.54 31.60 32.07 32.99 34.01 39.53 45.78

Further known sources of error: the phonons' missing dipole–dipole term.
